# Searches of neighbouring compositions: GdTlSnS4

DFT here is VASP in r²SCAN+rVV10. “The potential” is a learned interatomic potential.

Gd2Tl4Sn3S11, as DFT relaxed it:
C2/m; a 22.640, b 3.809, c 11.237, α 90.0, β 94.4, γ 90.0
Gd 4i 0.467 0.000 0.827
Tl 4i 0.360 0.000 0.297
Tl 4i 0.306 0.000 0.615
Sn 4i 0.181 0.000 0.044
Sn 2c 0.000 0.000 0.500
S 4i 0.461 0.500 0.283
S 4i 0.383 0.000 0.037
S 4i 0.127 0.000 0.229
S 4i 0.247 0.000 0.864
S 4i 0.069 0.500 0.441
S 2a 0.000 0.000 0.000
Gd has 8 S at 2.78–3.14 Å; Tl has 4 or 6 S at 2.93–3.47 Å; Sn has 6 S at 2.51–2.66 Å.

The relaxation of Gd2Tl4Sn3S11 on the coarser k-mesh, printed by the script:
step   energy/eV  volume/Å³  force/(eV/Å)  pressure/GPa  cycles
   1  -469.93924    473.302        0.1435         1.511      34
   2  -469.96396    482.807        0.1329         0.722      26
   3  -469.98555    483.499        0.0576        -0.002      31
   4  -469.98592    483.117         0.044         0.023      25
   5  -469.98629    483.103        0.0141         0.042      21

VASP's OSZICAR for Gd2Tl4Sn3S11, on the final 6×2×2 k-mesh:
       N       E                     dE             d eps       ncg     rms          rms(c)
DAV:   1     0.298982426095E+04    0.29898E+04   -0.86457E+04 13360   0.695E+03
DAV:   2     0.516818966132E+03   -0.24730E+04   -0.22796E+04 14680   0.173E+03
DAV:   3    -0.297224947785E+03   -0.81404E+03   -0.75391E+03 14922   0.548E+02
DAV:   4    -0.481068144057E+03   -0.18384E+03   -0.17539E+03 14968   0.270E+02
DAV:   5    -0.507144365224E+03   -0.26076E+02   -0.25596E+02 15008   0.105E+02
DAV:   6    -0.511756680912E+03   -0.46123E+01   -0.45438E+01 15008   0.665E+01    0.154E+02
DAV:   7    -0.468423165137E+03    0.43334E+02   -0.39019E+01 12408   0.827E+01    0.764E+01
DAV:   8    -0.469731897967E+03   -0.13087E+01   -0.99221E+00 14992   0.251E+01    0.765E+01
DAV:   9    -0.469725547235E+03    0.63507E-02   -0.17115E+00 14936   0.140E+01    0.100E+02
DAV:  10    -0.469698655470E+03    0.26892E-01   -0.48062E+00 14128   0.207E+01    0.514E+01
DAV:  11    -0.469934357201E+03   -0.23570E+00   -0.22525E+00 14880   0.859E+00    0.468E+01
DAV:  12    -0.470000365512E+03   -0.66008E-01   -0.38493E-01 14928   0.546E+00    0.309E+01
DAV:  13    -0.469991827123E+03    0.85384E-02   -0.15437E-01 15008   0.310E+00    0.218E+01
DAV:  14    -0.469984903119E+03    0.69240E-02   -0.11274E-01 15008   0.197E+00    0.144E+01
DAV:  15    -0.469985778969E+03   -0.87585E-03   -0.58451E-02 14880   0.164E+00    0.696E+00
DAV:  16    -0.469988403440E+03   -0.26245E-02   -0.34279E-02 15008   0.122E+00    0.362E+00
DAV:  17    -0.469990507642E+03   -0.21042E-02   -0.20582E-02 15000   0.965E-01    0.960E-01
DAV:  18    -0.469991895653E+03   -0.13880E-02   -0.13078E-02 15008   0.764E-01    0.111E+00
DAV:  19    -0.469992754297E+03   -0.85864E-03   -0.85587E-03 15008   0.613E-01    0.869E-01
DAV:  20    -0.469993319940E+03   -0.56564E-03   -0.55891E-03 15008   0.492E-01    0.590E-01
DAV:  21    -0.469993663853E+03   -0.34391E-03   -0.35109E-03 15008   0.400E-01    0.277E-01
DAV:  22    -0.469993883819E+03   -0.21997E-03   -0.23034E-03 14984   0.313E-01    0.213E-01
DAV:  23    -0.469994033035E+03   -0.14922E-03   -0.15196E-03 14960   0.258E-01    0.767E-02
DAV:  24    -0.469994130567E+03   -0.97532E-04   -0.98326E-04 14624   0.207E-01    0.478E-02
DAV:  25    -0.469994198021E+03   -0.67454E-04   -0.66359E-04 14072   0.174E-01    0.680E-02
DAV:  26    -0.469994237496E+03   -0.39475E-04   -0.43206E-04 13752   0.146E-01    0.138E-02
DAV:  27    -0.469994264671E+03   -0.27175E-04   -0.28040E-04 12064   0.111E-01    0.290E-02
DAV:  28    -0.469994282828E+03   -0.18157E-04   -0.18255E-04 10624   0.940E-02    0.234E-02
DAV:  29    -0.469994294863E+03   -0.12035E-04   -0.12242E-04  9656   0.753E-02    0.480E-03
DAV:  30    -0.469994302932E+03   -0.80695E-05   -0.80089E-05  8744   0.646E-02    0.554E-03
DAV:  31    -0.469994307971E+03   -0.50387E-05   -0.50719E-05  8000   0.526E-02
   1 F= -.46999431E+03 E0= -.46999431E+03  d E =-.134297E-23  mag=    14.0000

GdTlSnS5, as DFT relaxed it:
Cmcm; a 3.808, b 20.164, c 9.916, α 90.0, β 90.0, γ 90.0
Gd 4c 0.000 0.865 0.750
Tl 4c 0.000 0.657 0.750
Sn 4b 0.500 0.000 0.500
S 8f 0.500 0.780 0.643
S 8f 0.500 0.586 0.527
S 4c 0.500 0.967 0.750
Gd has 8 S at 2.77–2.92 Å; Tl has 9 S at 3.24–3.83 Å; Sn has 6 S at 2.57–2.59 Å; S–S contacts of 2.12 Å.

The relaxation of GdTlSnS5 on the coarser k-mesh, printed by the script:
step   energy/eV  volume/Å³  force/(eV/Å)  pressure/GPa  cycles
   1  -329.52108    373.538        0.1558         1.202      29
   2  -329.54197    381.056        0.1488         0.237      20
   3   -329.5496    380.776        0.0205         0.049      19
   4  -329.54957    380.701        0.0238         0.051      17
   5  -329.54975    380.654        0.0064         0.078      16

VASP's OSZICAR for GdTlSnS5, on the final 6×3×3 k-mesh:
       N       E                     dE             d eps       ncg     rms          rms(c)
DAV:   1     0.192951305508E+04    0.19295E+04   -0.66950E+04 12617   0.624E+03
DAV:   2     0.163213992490E+03   -0.17663E+04   -0.16228E+04 13860   0.117E+03
DAV:   3    -0.290983153973E+03   -0.45420E+03   -0.42013E+03 15038   0.399E+02
DAV:   4    -0.353114323199E+03   -0.62131E+02   -0.60389E+02 15086   0.151E+02
DAV:   5    -0.358761664622E+03   -0.56473E+01   -0.55459E+01 15120   0.491E+01
DAV:   6    -0.359509893284E+03   -0.74823E+00   -0.73738E+00 15104   0.192E+01    0.109E+02
DAV:   7    -0.327879118988E+03    0.31631E+02   -0.25753E+01 11912   0.701E+01    0.677E+01
DAV:   8    -0.329374205634E+03   -0.14951E+01   -0.64671E+00 15056   0.210E+01    0.841E+01
DAV:   9    -0.328924156861E+03    0.45005E+00   -0.12354E+00 14032   0.936E+00    0.129E+02
DAV:  10    -0.329382575229E+03   -0.45842E+00   -0.42714E+00 13096   0.216E+01    0.449E+01
DAV:  11    -0.329533909890E+03   -0.15133E+00   -0.14410E+00 14424   0.575E+00    0.536E+01
DAV:  12    -0.329579554693E+03   -0.45645E-01   -0.27084E-01 14224   0.498E+00    0.219E+01
DAV:  13    -0.329570400692E+03    0.91540E-02   -0.10531E-01 15024   0.219E+00    0.129E+01
DAV:  14    -0.329564269692E+03    0.61310E-02   -0.56700E-02 15000   0.149E+00    0.694E+00
DAV:  15    -0.329557588742E+03    0.66810E-02   -0.41925E-02 15048   0.118E+00    0.401E+00
DAV:  16    -0.329558678847E+03   -0.10901E-02   -0.19992E-02 14576   0.676E-01    0.114E+00
DAV:  17    -0.329559525026E+03   -0.84618E-03   -0.81789E-03 15071   0.455E-01    0.110E+00
DAV:  18    -0.329559950878E+03   -0.42585E-03   -0.44144E-03 14864   0.292E-01    0.806E-01
DAV:  19    -0.329560210762E+03   -0.25988E-03   -0.25664E-03 14991   0.281E-01    0.181E-01
DAV:  20    -0.329560367384E+03   -0.15662E-03   -0.15055E-03 14848   0.172E-01    0.280E-01
DAV:  21    -0.329560467654E+03   -0.10027E-03   -0.98714E-04 14880   0.136E-01    0.974E-02
DAV:  22    -0.329560529202E+03   -0.61549E-04   -0.60606E-04 14192   0.993E-02    0.635E-02
DAV:  23    -0.329560561314E+03   -0.32111E-04   -0.33106E-04 12207   0.778E-02    0.675E-02
DAV:  24    -0.329560576880E+03   -0.15567E-04   -0.17859E-04 10072   0.605E-02    0.457E-02
DAV:  25    -0.329560585904E+03   -0.90230E-05   -0.10158E-04  8376   0.469E-02    0.372E-02
DAV:  26    -0.329560591321E+03   -0.54175E-05   -0.60079E-05  7320   0.378E-02    0.114E-02
DAV:  27    -0.329560594648E+03   -0.33268E-05   -0.33797E-05  6895   0.337E-02
   1 F= -.32956059E+03 E0= -.32956059E+03  d E =-.120720E-26  mag=    14.0000

GdTlSnS3, as DFT relaxed it:
P21/m; a 7.959, b 4.038, c 9.823, α 90.0, β 94.4, γ 90.0
Gd 2e 0.589 0.250 0.666
Tl 2e 0.906 0.250 0.321
Sn 2e 0.255 0.250 0.008
S 2e 0.867 0.250 0.848
S 2e 0.529 0.250 0.174
S 2e 0.291 0.250 0.495
Gd has 6 S at 2.73–2.81 Å; Tl has 6 S at 3.20–3.39 Å; Sn has 3 S at 2.62–2.69 Å.

The relaxation of GdTlSnS3 on the coarser k-mesh, printed by the script:
step   energy/eV  volume/Å³  force/(eV/Å)  pressure/GPa  cycles
   1  -296.81686    308.183        0.0594         1.023      30
   2  -296.83072    314.382        0.0601         0.318      20
   3  -296.83437    315.455        0.0527        -0.119      21
   4  -296.83743    314.775        0.0115         0.027      18

VASP's OSZICAR for GdTlSnS3, on the final 6×3×3 k-mesh:
       N       E                     dE             d eps       ncg     rms          rms(c)
DAV:   1     0.166730209986E+04    0.16673E+04   -0.56860E+04 11493   0.663E+03
DAV:   2     0.154168523091E+03   -0.15131E+04   -0.13773E+04 12962   0.122E+03
DAV:   3    -0.258367215599E+03   -0.41254E+03   -0.38440E+03 14169   0.427E+02
DAV:   4    -0.315848474165E+03   -0.57481E+02   -0.55949E+02 14177   0.157E+02
DAV:   5    -0.320952542607E+03   -0.51041E+01   -0.50288E+01 14224   0.518E+01
DAV:   6    -0.321607327419E+03   -0.65478E+00   -0.64638E+00 14208   0.201E+01    0.106E+02
DAV:   7    -0.295209811165E+03    0.26398E+02   -0.24731E+01 10960   0.720E+01    0.656E+01
DAV:   8    -0.296555756579E+03   -0.13459E+01   -0.71079E+00 14224   0.211E+01    0.829E+01
DAV:   9    -0.296141229523E+03    0.41453E+00   -0.12958E+00 13560   0.833E+00    0.127E+02
DAV:  10    -0.296636181017E+03   -0.49495E+00   -0.45570E+00 12296   0.165E+01    0.456E+01
DAV:  11    -0.296808053807E+03   -0.17187E+00   -0.14195E+00 13616   0.600E+00    0.571E+01
DAV:  12    -0.296858608501E+03   -0.50555E-01   -0.32268E-01 13240   0.518E+00    0.233E+01
DAV:  13    -0.296849589023E+03    0.90195E-02   -0.10687E-01 14088   0.228E+00    0.136E+01
DAV:  14    -0.296841348403E+03    0.82406E-02   -0.67142E-02 14152   0.155E+00    0.692E+00
DAV:  15    -0.296841022026E+03    0.32638E-03   -0.28737E-02 14176   0.884E-01    0.313E+00
DAV:  16    -0.296841462298E+03   -0.44027E-03   -0.14657E-02 13960   0.653E-01    0.335E+00
DAV:  17    -0.296842091437E+03   -0.62914E-03   -0.81411E-03 14088   0.445E-01    0.130E+00
DAV:  18    -0.296842468942E+03   -0.37750E-03   -0.46590E-03 14072   0.360E-01    0.301E-01
DAV:  19    -0.296842750302E+03   -0.28136E-03   -0.26414E-03 14040   0.245E-01    0.858E-02
DAV:  20    -0.296842910321E+03   -0.16002E-03   -0.15129E-03 13904   0.191E-01    0.876E-02
DAV:  21    -0.296843008663E+03   -0.98342E-04   -0.95025E-04 13863   0.140E-01    0.128E-01
DAV:  22    -0.296843064321E+03   -0.55658E-04   -0.55642E-04 13200   0.105E-01    0.976E-02
DAV:  23    -0.296843097855E+03   -0.33533E-04   -0.33927E-04 12184   0.794E-02    0.549E-02
DAV:  24    -0.296843117750E+03   -0.19895E-04   -0.20387E-04 10376   0.620E-02    0.332E-02
DAV:  25    -0.296843127650E+03   -0.99001E-05   -0.11685E-04  8224   0.466E-02    0.359E-02
DAV:  26    -0.296843134325E+03   -0.66743E-05   -0.68464E-05  7120   0.382E-02    0.148E-02
DAV:  27    -0.296843138630E+03   -0.43055E-05   -0.41714E-05  6279   0.321E-02    0.491E-03
DAV:  28    -0.296843141161E+03   -0.25308E-05   -0.24245E-05  5648   0.273E-02
   1 F= -.29684314E+03 E0= -.29684314E+03  d E =-.465917E-53  mag=    14.0000

Tl2Sn2S5, as DFT relaxed it:
C2/c; a 11.119, b 7.668, c 11.563, α 90.0, β 108.4, γ 90.0
Tl 8f 0.220 0.674 0.817
Sn 8f 0.907 0.158 0.559
S 4e 0.000 0.674 0.250
S 8f 0.013 0.861 0.615
S 8f 0.804 0.451 0.460
Tl has 7 S at 3.07–3.63 Å; Sn has 5 S at 2.43–2.62 Å.

The relaxation of Tl2Sn2S5 on the coarser k-mesh, printed by the script:
step   energy/eV  volume/Å³  force/(eV/Å)  pressure/GPa  cycles
   1  -395.10607    481.842        0.0704         -0.72      13
   2  -395.14439    472.257        0.0746        -0.142      12
   3  -395.15753    467.368        0.0185         0.053      12
   4  -395.15833    467.756         0.005         0.073      12

VASP's OSZICAR for Tl2Sn2S5, on the final 4×4×2 k-mesh:
       N       E                     dE             d eps       ncg     rms          rms(c)
DAV:   1    -0.395128601135E+03   -0.39513E+03   -0.48315E+00  5720   0.217E+01    0.287E+00
DAV:   2    -0.395142189371E+03   -0.13588E-01   -0.50038E-01  6080   0.936E+00    0.241E+00
DAV:   3    -0.395156451529E+03   -0.14262E-01   -0.11320E-01  6240   0.295E+00    0.808E-01
DAV:   4    -0.395157898899E+03   -0.14474E-02   -0.15642E-02  6272   0.145E+00    0.263E-01
DAV:   5    -0.395157821530E+03    0.77368E-04   -0.32286E-03  6272   0.501E-01    0.961E-02
DAV:   6    -0.395157717526E+03    0.10400E-03   -0.53149E-04  6272   0.261E-01    0.420E-02
DAV:   7    -0.395157675561E+03    0.41964E-04   -0.16531E-04  5208   0.103E-01    0.123E-02
DAV:   8    -0.395157655072E+03    0.20489E-04   -0.27057E-05  3056   0.661E-02    0.532E-03
DAV:   9    -0.395157665851E+03   -0.10779E-04   -0.11727E-05  2888   0.428E-02    0.369E-03
DAV:  10    -0.395157659596E+03    0.62550E-05   -0.39586E-06  2576   0.487E-02    0.146E-03
DAV:  11    -0.395157660120E+03   -0.52372E-06   -0.28083E-06  2576   0.311E-02
   1 F= -.39515766E+03 E0= -.39515766E+03  d E =-.742624-113

Gd10S19, as DFT relaxed it:
P42/n (origin choice 1); a 8.718, b 8.718, c 15.836, α 90.0, β 90.0, γ 90.0
Gd 8g 0.604 0.695 0.147
Gd 4e 0.500 0.000 0.865
Gd 8g 0.791 0.098 0.128
S 8g 0.598 0.701 0.323
S 8g 0.399 0.303 0.812
S 8g 0.325 0.136 0.000
S 4e 0.500 0.000 0.685
S 8g 0.779 0.556 0.001
S 2a 0.500 0.500 0.500
Gd has 8 or 9 S at 2.79–3.08 Å; S–S contacts of 2.15 Å.

The relaxation of Gd10S19 on the coarser k-mesh, printed by the script:
step    energy/eV  volume/Å³  force/(eV/Å)  pressure/GPa  cycles
   1  -1224.53374   1217.415        0.1657        -0.974      31
   2  -1224.55725   1193.228        0.1707         0.773      17
   3  -1224.60483   1202.949        0.0618         0.056      14
   4  -1224.60766   1203.626        0.0133         0.015      15

VASP's OSZICAR for Gd10S19, on the final 3×3×2 k-mesh:
       N       E                     dE             d eps       ncg     rms          rms(c)
DAV:   1     0.719714733777E+04    0.71971E+04   -0.25119E+05 12465   0.199E+03
DAV:   2     0.113860697372E+04   -0.60585E+04   -0.52660E+04 11670   0.461E+02
DAV:   3    -0.851468322901E+03   -0.19901E+04   -0.16761E+04 11520   0.247E+02
DAV:   4    -0.126497135002E+04   -0.41350E+03   -0.38812E+03 17310   0.123E+02
DAV:   5    -0.129515181881E+04   -0.30180E+02   -0.29490E+02 19065   0.443E+01
DAV:   6    -0.129666775459E+04   -0.15159E+01   -0.15080E+01 21330   0.104E+01    0.280E+02
DAV:   7    -0.120304099012E+04    0.93627E+02   -0.20663E+02 16095   0.533E+01    0.191E+02
DAV:   8    -0.122051388964E+04   -0.17473E+02   -0.27870E+01 18405   0.192E+01    0.255E+02
DAV:   9    -0.121518497139E+04    0.53289E+01   -0.42013E+00 16755   0.501E+00    0.372E+02
DAV:  10    -0.122403014651E+04   -0.88452E+01   -0.14028E+01 15615   0.150E+01    0.150E+02
DAV:  11    -0.122455432331E+04   -0.52418E+00   -0.39540E+00 17085   0.306E+00    0.189E+02
DAV:  12    -0.122480204637E+04   -0.24772E+00   -0.46494E-01 18885   0.225E+00    0.197E+02
DAV:  13    -0.122491713434E+04   -0.11509E+00   -0.88473E-01 15870   0.278E+00    0.141E+02
DAV:  14    -0.122497492863E+04   -0.57794E-01   -0.15754E-01 17520   0.157E+00    0.122E+02
DAV:  15    -0.122491527262E+04    0.59656E-01   -0.51393E-02 18255   0.843E-01    0.106E+02
DAV:  16    -0.122482136228E+04    0.93910E-01   -0.40317E-02 19320   0.548E-01    0.992E+01
DAV:  17    -0.122480533469E+04    0.16028E-01   -0.12813E-02 18375   0.232E-01    0.930E+01
DAV:  18    -0.122479678928E+04    0.85454E-02   -0.17514E-03 19920   0.119E-01    0.899E+01
DAV:  19    -0.122477869740E+04    0.18092E-01   -0.26611E-03 18540   0.193E-01    0.830E+01
DAV:  20    -0.122476335482E+04    0.15343E-01   -0.29425E-03 17940   0.261E-01    0.753E+01
DAV:  21    -0.122470701235E+04    0.56342E-01   -0.35993E-02 17220   0.104E+00    0.493E+01
DAV:  22    -0.122468066012E+04    0.26352E-01   -0.43215E-02 18900   0.734E-01    0.282E+01
DAV:  23    -0.122467537019E+04    0.52899E-02   -0.11683E-02 18525   0.321E-01    0.185E+01
DAV:  24    -0.122467239817E+04    0.29720E-02   -0.22775E-03 18630   0.168E-01    0.123E+01
DAV:  25    -0.122467081061E+04    0.15876E-02   -0.30605E-03 17970   0.185E-01    0.576E+00
DAV:  26    -0.122467056844E+04    0.24217E-03   -0.12593E-03 18240   0.102E-01    0.225E+00
DAV:  27    -0.122467054908E+04    0.19355E-04   -0.24613E-04 13440   0.451E-02    0.153E+00
DAV:  28    -0.122467048963E+04    0.59450E-04   -0.54926E-05 12165   0.267E-02    0.812E-01
DAV:  29    -0.122467047048E+04    0.19158E-04   -0.80527E-05 11520   0.154E-02    0.467E-01
DAV:  30    -0.122467046028E+04    0.10199E-04   -0.79234E-06  6435   0.111E-02
   1 F= -.12246705E+04 E0= -.12246705E+04  d E =-.287489E-30  mag=   140.0000

SnS2, as DFT relaxed it:
P-3m1; a 3.667, b 3.667, c 5.983, α 90.0, β 90.0, γ 120.0
Sn 1a 0.000 0.000 0.000
S 2d 0.333 0.667 0.244
Sn has 6 S at 2.57 Å.

The relaxation of SnS2 on the coarser k-mesh, printed by the script:
step  energy/eV  volume/Å³  force/(eV/Å)  pressure/GPa  cycles
   1  -41.49272     73.214        0.0056        -0.622      10
   2  -41.49982     71.754        0.0228        -0.232       9
   3  -41.50476     68.627        0.0323         0.439      10
   4  -41.50571      69.67        0.0013          0.03      10

VASP's OSZICAR for SnS2, on the final 7×7×4 k-mesh:
       N       E                     dE             d eps       ncg     rms          rms(c)
DAV:   1    -0.415295136075E+02   -0.41530E+02   -0.84045E-01  2224   0.809E+00    0.134E+00
DAV:   2    -0.415208319988E+02    0.86816E-02   -0.67412E-02  2912   0.444E+00    0.112E+00
DAV:   3    -0.415225608341E+02   -0.17288E-02   -0.76701E-03  2704   0.905E-01    0.592E-01
DAV:   4    -0.415225920040E+02   -0.31170E-04   -0.81831E-04  2480   0.429E-01    0.325E-02
DAV:   5    -0.415226124700E+02   -0.20466E-04   -0.40440E-05  2384   0.153E-01    0.154E-02
DAV:   6    -0.415226041001E+02    0.83699E-05   -0.48123E-06  3008   0.507E-02    0.400E-03
DAV:   7    -0.415226071537E+02   -0.30536E-05   -0.34351E-07  1888   0.180E-02    0.152E-03
DAV:   8    -0.415226060041E+02    0.11496E-05   -0.11176E-07  2016   0.411E-03    0.680E-04
DAV:   9    -0.415226066033E+02   -0.59923E-06   -0.20488E-08  1712   0.140E-03
   1 F= -.41522607E+02 E0= -.41522607E+02  d E =-.122331E-10

S, as DFT relaxed it:
Fddd (origin choice 1); a 10.340, b 12.677, c 24.395, α 90.0, β 90.0, γ 90.0
S 32h 0.730 0.671 0.824
S 32h 0.081 0.141 0.878
S 32h 0.159 0.091 0.951
S 32h 0.660 0.215 0.505
S–S contacts of 2.05–2.06 Å.

The relaxation of S on the coarser k-mesh, printed by the script:
step   energy/eV  volume/Å³  force/(eV/Å)  pressure/GPa  cycles
   1  -249.81132    952.015        0.0901        -0.701       8
   2  -249.91487    933.099        0.0936        -0.644       9
   3  -250.08142    902.267        0.0889        -0.557      10
   4  -250.23432    870.723        0.0766        -0.419       9
   5  -250.34885    839.853        0.0653        -0.227       9
   6  -250.40519    812.418        0.0422        -0.004       9
   7  -250.41202    799.445        0.0043         0.098       9

VASP's OSZICAR for S, on the final 5×5×3 k-mesh:
       N       E                     dE             d eps       ncg     rms          rms(c)
DAV:   1    -0.250441303269E+03   -0.25044E+03   -0.55577E+00  6648   0.713E+00    0.424E+00
DAV:   2    -0.250413966851E+03    0.27336E-01   -0.17685E-01  7520   0.123E+00    0.279E+00
DAV:   3    -0.250413374271E+03    0.59258E-03   -0.94283E-02  7328   0.708E-01    0.255E-01
DAV:   4    -0.250411874949E+03    0.14993E-02   -0.15250E-02  6736   0.295E-01    0.192E-01
DAV:   5    -0.250411913521E+03   -0.38572E-04   -0.11652E-03  8142   0.809E-02    0.122E-01
DAV:   6    -0.250411913794E+03   -0.27306E-06   -0.12428E-04  7336   0.294E-02    0.391E-02
DAV:   7    -0.250411929029E+03   -0.15235E-04   -0.30852E-05  5664   0.152E-02    0.147E-02
DAV:   8    -0.250411927594E+03    0.14352E-05   -0.47881E-06  3648   0.653E-03
   1 F= -.25041193E+03 E0= -.25041193E+03  d E =-.283841E-12

Tl4SnS4, as DFT relaxed it:
P21/c; a 8.312, b 8.226, c 15.344, α 90.0, β 103.6, γ 90.0
Tl 4e 0.898 0.706 0.861
Tl 4e 0.111 0.327 0.887
Tl 4e 0.301 0.900 0.866
Tl 4e 0.473 0.521 0.877
Sn 4e 0.708 0.382 0.379
S 4e 0.558 0.687 0.716
S 4e 0.802 0.145 0.467
S 4e 0.904 0.057 0.791
S 4e 0.322 0.118 0.033
Tl has 5 or 6 S at 2.98–3.57 Å; Sn has 4 S at 2.40–2.41 Å.

The relaxation of Tl4SnS4 on the coarser k-mesh, printed by the script:
step    energy/eV  volume/Å³  force/(eV/Å)  pressure/GPa  cycles
   1  -1082.09766   1066.299        0.0702        -0.879      11
   2  -1082.19997   1045.106        0.0768         -0.51      11
   3  -1082.25415   1013.251        0.0325         0.126      13
   4  -1082.26221   1019.467        0.0103         0.042      13

VASP's OSZICAR for Tl4SnS4, on the final 3×3×2 k-mesh:
       N       E                     dE             d eps       ncg     rms          rms(c)
DAV:   1    -0.108223003920E+04   -0.10822E+04   -0.67307E+00  5824   0.189E+01    0.314E+00
DAV:   2    -0.108225882451E+04   -0.28785E-01   -0.13384E+00  7576   0.834E+00    0.299E+00
DAV:   3    -0.108226905367E+04   -0.10229E-01   -0.14760E-01  7552   0.287E+00    0.211E+00
DAV:   4    -0.108227528117E+04   -0.62275E-02   -0.32554E-02  7616   0.154E+00    0.349E-01
DAV:   5    -0.108227545809E+04   -0.17692E-03   -0.50902E-03  7600   0.552E-01    0.759E-02
DAV:   6    -0.108227538291E+04    0.75179E-04   -0.10020E-03  7256   0.243E-01    0.374E-02
DAV:   7    -0.108227533152E+04    0.51391E-04   -0.22696E-04  5352   0.106E-01    0.227E-02
DAV:   8    -0.108227531275E+04    0.18771E-04   -0.32014E-05  3392   0.696E-02    0.140E-02
DAV:   9    -0.108227529742E+04    0.15328E-04   -0.15702E-05  3152   0.327E-02    0.483E-03
DAV:  10    -0.108227530565E+04   -0.82312E-05   -0.65531E-06  2832   0.455E-02
   1 F= -.10822753E+04 E0= -.10822753E+04  d E =-.770665E-16

Gd2S3, as DFT relaxed it:
Pnma; a 10.712, b 3.910, c 10.494, α 90.0, β 90.0, γ 90.0
Gd 4c 0.990 0.750 0.186
Gd 4c 0.308 0.750 0.995
S 4c 0.772 0.250 0.698
S 4c 0.546 0.750 0.873
S 4c 0.620 0.250 0.444
Gd has 7 or 8 S at 2.76–3.33 Å.

The relaxation of Gd2S3 on the coarser k-mesh, printed by the script:
step   energy/eV  volume/Å³  force/(eV/Å)  pressure/GPa  cycles
   1  -463.99294     445.81        0.0398        -1.003      27
   2  -464.00967    436.949        0.0333         0.544      20
   3  -464.01502    439.686         0.009        -0.007      16
   4  -464.01475    439.407        0.0052         0.113      15
   5  -464.01497    439.573        0.0017         0.101      20

VASP's OSZICAR for Gd2S3, on the final 6×2×2 k-mesh:
       N       E                     dE             d eps       ncg     rms          rms(c)
DAV:   1     0.265254450201E+04    0.26525E+04   -0.93630E+04 12284   0.202E+03
DAV:   2     0.401418332135E+03   -0.22511E+04   -0.19667E+04 11840   0.456E+02
DAV:   3    -0.335788746706E+03   -0.73721E+03   -0.62098E+03 11668   0.250E+02
DAV:   4    -0.479224756050E+03   -0.14344E+03   -0.13539E+03 16964   0.122E+02
DAV:   5    -0.488916082194E+03   -0.96913E+01   -0.95001E+01 18624   0.421E+01
DAV:   6    -0.489442025478E+03   -0.52594E+00   -0.52376E+00 21152   0.965E+00    0.177E+02
DAV:   7    -0.455395479491E+03    0.34047E+02   -0.86176E+01 16088   0.561E+01    0.122E+02
DAV:   8    -0.462365108069E+03   -0.69696E+01   -0.11223E+01 17816   0.202E+01    0.165E+02
DAV:   9    -0.460488200072E+03    0.18769E+01   -0.17700E+00 16936   0.508E+00    0.241E+02
DAV:  10    -0.463745707282E+03   -0.32575E+01   -0.61644E+00 15616   0.153E+01    0.987E+01
DAV:  11    -0.463965263827E+03   -0.21956E+00   -0.16654E+00 16768   0.359E+00    0.123E+02
DAV:  12    -0.463991953815E+03   -0.26690E-01   -0.11302E-01 22270   0.805E-01    0.127E+02
DAV:  13    -0.464163295884E+03   -0.17134E+00   -0.32711E-01 16176   0.256E+00    0.111E+02
DAV:  14    -0.464184684171E+03   -0.21388E-01   -0.66112E-02 16944   0.831E-01    0.121E+02
DAV:  15    -0.464021445284E+03    0.16324E+00   -0.41978E-01 17192   0.522E+00    0.512E+01
DAV:  16    -0.463996946254E+03    0.24499E-01   -0.25047E-01 17968   0.319E+00    0.162E+01
DAV:  17    -0.464022207167E+03   -0.25261E-01   -0.92915E-02 18592   0.196E+00    0.370E+01
DAV:  18    -0.464031045603E+03   -0.88384E-02   -0.46935E-02 17088   0.140E+00    0.291E+01
DAV:  19    -0.464027573148E+03    0.34725E-02   -0.26287E-02 17336   0.123E+00    0.919E+00
DAV:  20    -0.464028183262E+03   -0.61011E-03   -0.60671E-03 18576   0.353E-01    0.536E+00
DAV:  21    -0.464028521549E+03   -0.33829E-03   -0.19201E-03 17160   0.300E-01    0.115E+00
DAV:  22    -0.464028717552E+03   -0.19600E-03   -0.71411E-04 17600   0.976E-02    0.132E+00
DAV:  23    -0.464028760532E+03   -0.42980E-04   -0.99593E-05 17056   0.385E-02    0.172E+00
DAV:  24    -0.464028714724E+03    0.45808E-04   -0.53851E-05 14512   0.642E-02    0.104E+00
DAV:  25    -0.464028700741E+03    0.13983E-04   -0.99988E-05 15696   0.425E-02    0.286E-01
DAV:  26    -0.464028703542E+03   -0.28012E-05   -0.91422E-06  8876   0.140E-02
   1 F= -.46402870E+03 E0= -.46402870E+03  d E =-.206768E-22  mag=    56.0000

The lowest states of the two searches for Tl2SnS3, in the potential:
group  atoms  Å³/atom  meV/atom
Pnma      24    25.42       0.0
Pnma      24    25.42       0.0
P-1       24    26.49      12.6
P-1       24    26.48      12.6
C2/m      12    26.36      13.0
C2/m      12    26.36      13.0
P21/m     12    24.54      13.4
P-1       12    25.99      14.2
P-1       12    26.00      14.2
P21/m     12    24.79      14.8
P21/m     12    24.80      14.8
Pm        24    25.59      16.4

The lowest of them:
Pnma; a 11.583, b 3.769, c 13.971, α 90.0, β 90.0, γ 90.0
Tl 4c 0.882 0.250 0.583
Tl 4c 0.714 0.250 0.845
Sn 4c 0.554 0.750 0.611
S 4c 0.627 0.250 0.494
S 4c 0.972 0.250 0.789
S 4c 0.747 0.750 0.688
Tl has 4 or 6 S at 2.85–3.37 Å; Sn has 6 S at 2.47–2.63 Å.

The lowest states of the two searches for Gd2SnS5, in the potential:
group  atoms  Å³/atom  meV/atom
Pbam      16    20.55       0.0
Pbam      16    20.55       0.0
Cmcm      16    21.74      37.4
Cmcm      16    21.74      37.4
P1        64    20.77      38.3
Cmc21     16    21.61      40.7
Cmc21     16    21.61      40.7
P1        64    20.89      53.7
P1        64    20.99      54.0
P1        32    21.34      55.4
P1        64    20.91      61.6
P1        64    21.14      63.7

The lowest of them:
Pbam; a 7.665, b 11.255, c 3.811, α 90.0, β 90.0, γ 90.0
Gd 4h 0.965 0.673 0.500
Sn 2a 0.500 0.500 0.000
S 4h 0.827 0.908 0.500
S 4g 0.327 0.305 0.000
S 2c 0.000 0.500 0.000
Gd has 8 S at 2.74–2.95 Å; Sn has 6 S at 2.54–2.57 Å.

The lowest states of the two searches for Tl2Sn2S5, in the potential:
group  atoms  Å³/atom  meV/atom
C2/c      18    25.41       0.0
C2/c      18    25.41       0.0
P21/m     18    23.93      11.0
P-1       18    23.78      23.5
P-1       18    26.30      24.3
P-1       18    27.48      26.4
P1        27    23.63      34.1
Cm         9    26.55      35.8
P1        18    25.06      35.8
P21       18    26.83      36.3
Cc        18    26.59      36.3
P-1       18    25.66      38.1

The lowest of them:
C2/c; a 11.068, b 7.621, c 11.428, α 90.0, β 108.4, γ 90.0
Tl 8f 0.221 0.674 0.318
Sn 8f 0.907 0.156 0.060
S 4e 0.000 0.673 0.750
S 8f 0.012 0.858 0.115
S 8f 0.804 0.452 0.960
Tl has 7 S at 3.05–3.61 Å; Sn has 5 S at 2.41–2.62 Å.

The lowest states of the two searches for Tl2Sn3S7, in the potential:
group  atoms  Å³/atom  meV/atom
P-1       24    26.02       0.0
P-1       24    26.02       0.0
P-1       24    26.21       2.2
P-1       24    26.21       2.2
P1        24    26.09       3.2
P1        24    26.09       3.2
P1        24    26.04       3.4
P1        24    26.04       3.4
P1        48    26.04       4.9
P-1       24    26.44       5.4
P1        24    26.03       7.0
P1        24    26.16       8.0

The lowest of them:
P-1; a 9.356, b 9.378, c 9.541, α 61.9, β 62.4, γ 63.1
Tl 2i 0.343 0.848 0.373
Tl 2i 0.219 0.323 0.967
Sn 2i 0.782 0.576 0.634
Sn 2i 0.923 0.868 0.224
Sn 2i 0.361 0.718 0.918
S 2i 0.040 0.688 0.468
S 2i 0.528 0.458 0.820
S 2i 0.694 0.728 0.380
S 2i 0.809 0.032 0.970
S 2i 0.893 0.395 0.882
S 2i 0.206 0.867 0.710
S 2i 0.381 0.190 0.240
Tl has 4 or 6 S at 2.92–3.37 Å; Sn has 6 S at 2.47–2.65 Å.

The lowest states of the two searches for Gd2Tl2Sn3S10, in the potential:
group  atoms  Å³/atom  meV/atom
P-1       17    25.95       0.0
P1        34    25.89       8.9
P1        34    27.47      14.4
C2/m      17    28.02      14.6
C2/m      17    28.03      14.6
P-1       17    27.89      14.8
P-1       17    26.30      15.5
P1        17    27.74      15.6
P1        17    27.74      15.6
C2        34    28.01      16.2
C2/m      17    27.69      16.6
P2/m      34    27.65      16.6

The lowest of them:
P-1; a 6.678, b 8.443, c 8.745, α 72.7, β 73.2, γ 74.2
Gd 2i 0.059 0.222 0.076
Tl 2i 0.861 0.320 0.558
Sn 2i 0.544 0.094 0.227
Sn 1e 0.500 0.500 0.000
S 2i 0.363 0.665 0.735
S 2i 0.794 0.956 0.627
S 2i 0.877 0.495 0.846
S 2i 0.881 0.911 0.198
S 2i 0.497 0.783 0.058
Gd has 7 S at 2.82–2.96 Å; Tl has 7 S at 3.02–3.55 Å; Sn has 4 or 6 S at 2.33–2.60 Å.

The lowest states of the two searches for Gd4Tl2Sn3S13, in the potential:
group  atoms  Å³/atom  meV/atom
P1        44    22.99       0.0
P1        44    23.07       1.2
P1        44    22.81       3.2
P1        44    23.46       6.8
P1        22    22.88       8.6
Cm        22    22.68       8.7
P1        22    24.34      14.8
P1        44    24.24      18.8
P1        22    24.52      21.6
P1        44    25.04      23.5
P1        22    23.55      34.1
P1        22    25.63      36.2

The lowest of them:
P1; a 3.853, b 14.404, c 18.607, α 78.4, β 89.8, γ 89.8
Gd 0.126 0.243 0.318
Gd 0.123 0.424 0.469
Gd 0.628 0.312 0.691
Gd 0.618 0.117 0.571
Gd 0.635 0.948 0.975
Gd 0.121 0.791 0.195
Gd 0.122 0.456 0.910
Gd 0.123 0.615 0.060
Tl 0.617 0.826 0.602
Tl 0.641 0.051 0.217
Tl 0.126 0.311 0.091
Tl 0.624 0.588 0.637
Sn 0.069 0.019 0.767
Sn 0.624 0.710 0.414
Sn 0.668 0.978 0.426
Sn 0.614 0.685 0.815
Sn 0.624 0.518 0.262
Sn 0.007 0.202 0.902
S 0.119 0.170 0.671
S 0.122 0.770 0.473
S 0.135 0.903 0.878
S 0.617 0.933 0.139
S 0.620 0.813 0.297
S 0.624 0.108 0.838
S 0.621 0.553 0.483
S 0.623 0.305 0.541
S 0.132 0.040 0.311
S 0.588 0.967 0.699
S 0.119 0.995 0.537
S 0.626 0.156 0.417
S 0.112 0.753 0.733
S 0.623 0.661 0.158
S 0.630 0.306 0.956
S 0.624 0.374 0.362
S 0.125 0.439 0.629
S 0.134 0.329 0.800
S 0.122 0.594 0.323
S 0.140 0.082 0.006
S 0.134 0.811 0.041
S 0.623 0.521 0.805
S 0.126 0.449 0.196
S 0.623 0.503 0.017
S 0.116 0.658 0.909
S 0.628 0.228 0.211
Gd has 7 or 8 S at 2.66–3.32 Å; Tl has 4 or 7 S at 2.45–3.42 Å; Sn has 4 to 6 S at 2.37–3.00 Å.

The lowest states of the two searches for Gd2Tl4Sn3S11, in the potential:
group  atoms  Å³/atom  meV/atom
C2/m      20    23.66       0.0
Cm        20    24.10      12.9
P1        40    24.07      37.6
P1        40    24.42      40.6
Cm        20    25.43      44.1
Cm        20    23.94      46.2
P1        20    25.42      70.3
Cm        20    25.04      70.4
P1        20    24.34      70.5
P1        20    24.42      70.8
P1        20    24.32      72.3
P1        20    24.21      72.7

The lowest of them:
C2/m; a 22.545, b 3.784, c 11.126, α 90.0, β 94.2, γ 90.0
Gd 4i 0.466 0.000 0.827
Tl 4i 0.360 0.000 0.297
Tl 4i 0.307 0.000 0.613
Sn 4i 0.182 0.000 0.044
Sn 2c 0.000 0.000 0.500
S 4i 0.460 0.500 0.283
S 4i 0.382 0.000 0.036
S 4i 0.127 0.000 0.230
S 4i 0.246 0.000 0.864
S 4i 0.068 0.500 0.439
S 2a 0.000 0.000 0.000
Gd has 8 S at 2.77–3.10 Å; Tl has 4 or 6 S at 2.91–3.45 Å; Sn has 6 S at 2.49–2.65 Å.

The lowest states of the two searches for GdTlSn3S8, in the potential:
group  atoms  Å³/atom  meV/atom
Pm        26    24.56       0.0
Pm        26    25.23       0.4
Cm        13    23.93       1.8
C2/m      26    25.30       2.0
Cm        26    23.70       2.1
Pm        26    25.37       2.8
Pm        26    25.32       3.7
P1        26    28.05       9.0
C2        26    28.46       9.2
P2/m      26    24.99       9.8
P2/m      52    25.02       9.9
Cm        13    25.14      12.7

The lowest of them:
Pm; a 13.105, b 3.751, c 13.882, α 90.0, β 110.6, γ 90.0
Gd 1b 0.266 0.500 0.850
Gd 1a 0.257 0.000 0.153
Tl 1b 0.176 0.500 0.525
Tl 1b 0.608 0.500 0.483
Sn 1b 0.547 0.500 0.205
Sn 1a 0.801 0.000 0.238
Sn 1a 0.982 0.000 0.777
Sn 1b 0.038 0.500 0.216
Sn 1b 0.731 0.500 0.770
Sn 1a 0.495 0.000 0.788
S 1b 0.044 0.500 0.686
S 1a 0.290 0.000 0.709
S 1b 0.749 0.500 0.342
S 1a 0.485 0.000 0.301
S 1b 0.490 0.500 0.906
S 1a 0.701 0.000 0.880
S 1b 0.359 0.500 0.074
S 1a 0.606 0.000 0.114
S 1b 0.523 0.500 0.667
S 1a 0.774 0.000 0.656
S 1b 0.239 0.500 0.294
S 1a 0.006 0.000 0.340
S 1b 0.928 0.500 0.876
S 1a 0.163 0.000 0.922
S 1b 0.831 0.500 0.128
S 1a 0.034 0.000 0.094
Gd has 7 S at 2.70–3.00 Å; Tl has 6 S at 3.10–3.57 Å; Sn has 6 S at 2.47–2.68 Å.

The lowest states of the two searches for GdTlSnS3, in the potential:
group  atoms  Å³/atom  meV/atom
P21/m     12    25.68       0.0
P21/m     12    25.67       0.0
Pnma      24    25.46       5.6
P21/m     24    25.48       6.1
Pmc21     24    25.57       6.3
Pnma      24    25.81       8.7
P1        48    25.41      10.2
Pm        24    25.64      14.7
Pm        24    25.87      16.1
Cm        24    25.54      17.4
Pm        24    26.07      17.6
Cm        24    25.76      18.0

The lowest of them:
P21/m; a 7.943, b 4.001, c 9.730, α 90.0, β 94.7, γ 90.0
Gd 2e 0.590 0.750 0.666
Tl 2e 0.905 0.750 0.319
Sn 2e 0.254 0.750 0.006
S 2e 0.869 0.750 0.848
S 2e 0.528 0.750 0.172
S 2e 0.290 0.750 0.496
Gd has 6 S at 2.72–2.79 Å; Tl has 6 S at 3.18–3.38 Å; Sn has 3 S at 2.61–2.68 Å.

The lowest states of the two searches for Gd2Tl2Sn2S7, in the potential:
group  atoms  Å³/atom  meV/atom
Cm        13    22.98       0.0
P21/m     26    23.84       0.3
Pm        26    23.97       2.0
Cm        13    24.40       4.1
Pm        26    24.02       7.9
Cm        13    24.71      10.1
Cm        13    24.61      11.7
Cm        13    24.61      11.7
Cm        13    26.08      13.3
Cm        13    25.68      15.2
P1        13    26.11      18.7
P1        26    24.93      19.4

The lowest of them:
Cm; a 21.470, b 3.875, c 7.529, α 90.0, β 107.4, γ 90.0
Gd 2a 0.368 0.500 0.167
Gd 2a 0.499 0.000 0.893
Tl 2a 0.324 0.500 0.602
Tl 2a 0.178 0.000 0.448
Sn 2a 0.179 0.000 0.965
Sn 2a 0.045 0.500 0.441
S 2a 0.281 0.000 0.227
S 2a 0.219 0.500 0.806
S 2a 0.374 0.000 0.905
S 2a 0.131 0.500 0.120
S 2a 0.500 0.500 0.161
S 2a 0.061 0.000 0.736
S 2a 0.430 0.000 0.465
Gd has 7 S at 2.71–3.11 Å; Tl has 5 or 7 S at 2.94–3.39 Å; Sn has 5 or 6 S at 2.47–2.89 Å.

The lowest states of the two searches for GdTlSnS5, in the potential:
group  atoms  Å³/atom  meV/atom
Cmcm      16    23.35       0.0
Cmcm      16    23.35       0.0
Pmma      16    24.20      20.9
Pmc21     16    23.43      21.3
Pmc21     16    23.56      30.0
P1        32    23.79      30.3
P1        32    23.90      35.3
P1        32    24.03      37.1
P1        32    24.00      37.6
Cm        16    23.52      38.1
P1        32    23.36      44.8
P1        32    23.36      44.9

The lowest of them:
Cmcm; a 3.779, b 20.031, c 9.870, α 90.0, β 90.0, γ 90.0
Gd 4c 0.000 0.865 0.750
Tl 4c 0.000 0.656 0.750
Sn 4b 0.500 0.000 0.500
S 8f 0.500 0.780 0.642
S 8f 0.500 0.586 0.526
S 4c 0.500 0.967 0.750
Gd has 8 S at 2.76–2.90 Å; Tl has 9 S at 3.23–3.79 Å; Sn has 6 S at 2.55–2.57 Å; S–S contacts of 2.13 Å.
